# Self-consistent phonons for F1-1: Mg3Ga2B4O12

Its self-consistent runs, the preliminary ones and those for corrections included. Energies and band edges depend on the cutoff and k-points, and different programs and functionals share no zero. A gap that is reported also takes in k-points off these meshes
| Program | Functional | Cutoff (eV) | Cell | Å³/atom | k-points | Energy (eV) | Band edges on its mesh (eV) | Pressure (GPa) | Largest force (eV/Å) |
| --- | --- | --- | --- | --- | --- | --- | --- | --- | --- |
| Our DFT code | r2scan+rvv10 | 500 | Mg3Ga2B4O12 | 9.864 | 20 | −20825.23465 | 5.5405 9.8445 | 0.155 | 0.1301 |
| Our DFT code | r2scan+rvv10 | 500 | Mg3Ga2B4O12 | 9.883 | 20 | −20825.23741 | 5.5138 9.8428 | 0.005 | 0.0027 |
| Our DFT code | r2scan+rvv10 | 500 | Mg3Ga2B4O12 | 9.883 | 60 | −20825.23742 | 5.5138 9.8428 | 0.005 | 0.0027 |
| Our DFT code | r2scan+rvv10 | 500 | Mg3Ga2B4O12 | 9.883 | 12 | −20825.23762 | 5.4661 10.2190 | 0.004 | 0.0027 |
| Our DFT code | r2scan+rvv10 | 500 | Mg9Ga6B12O36 | 9.994 | 4 | −62471.34455 | 5.6201 9.8729 | 0.935 | 4.8371 |
| Our DFT code | r2scan+rvv10 | 500 | Mg9Ga6B12O36 | 9.994 | 4 | −62471.53379 | 5.6067 9.8685 | −1.245 | 5.9313 |
| Our DFT code | r2scan+rvv10 | 500 | Mg9Ga6B12O36 | 9.994 | 4 | −62472.04028 | 5.4796 9.7770 | −1.023 | 3.8236 |
| Our DFT code | r2scan+rvv10 | 500 | Mg9Ga6B12O36 | 9.994 | 4 | −62471.46955 | 5.4702 9.9266 | −1.174 | 8.3868 |
| Our DFT code | r2scan+rvv10 | 500 | Mg9Ga6B12O36 | 9.994 | 4 | −62471.31201 | 5.5463 9.9002 | −2.072 | 4.5328 |
| Our DFT code | r2scan+rvv10 | 500 | Mg9Ga6B12O36 | 9.994 | 4 | −62471.80503 | 5.6809 9.9136 | −2.977 | 3.9502 |
| Our DFT code | r2scan+rvv10 | 500 | Mg9Ga6B12O36 | 9.994 | 4 | −62472.05693 | 5.4416 9.9572 | −1.138 | 5.6141 |
| Our DFT code | r2scan+rvv10 | 500 | Mg9Ga6B12O36 | 9.994 | 4 | −62472.56854 | 5.5136 9.9181 | −2.040 | 4.3732 |
| Our DFT code | r2scan+rvv10 | 500 | Mg9Ga6B12O36 | 9.994 | 4 | −62471.41249 | 5.6622 9.8011 | −0.797 | 4.9352 |
| Our DFT code | r2scan+rvv10 | 500 | Mg9Ga6B12O36 | 9.994 | 4 | −62471.31786 | 5.6411 9.9388 | −0.258 | 4.8945 |
| Our DFT code | r2scan+rvv10 | 500 | Mg9Ga6B12O36 | 9.994 | 4 | −62472.11984 | 5.8484 9.9594 | −0.736 | 4.8349 |
| Our DFT code | r2scan+rvv10 | 500 | Mg9Ga6B12O36 | 9.994 | 4 | −62471.31510 | 6.1744 9.7502 | −0.160 | 7.3300 |
| Our DFT code | r2scan+rvv10 | 500 | Mg9Ga6B12O36 | 9.994 | 4 | −62471.11025 | 5.8106 9.7790 | −1.427 | 7.2109 |
| Our DFT code | r2scan+rvv10 | 500 | Mg9Ga6B12O36 | 9.994 | 4 | −62471.31696 | 5.8663 9.8049 | 1.058 | 5.1034 |

Further known sources of error: the form of the fit or interpolation.
